# More states and competing phases in DFT: NaB4SbF16

DFT here is VASP in r²SCAN+rVV10.

S4, as DFT relaxed it:
P1; a 4.694, b 10.743, c 11.659, α 68.1, β 89.0, γ 78.7
Na 0.751 0.661 0.881
Na 0.142 0.662 0.378
B 0.186 0.884 0.699
B 0.287 0.565 0.120
B 0.257 0.342 0.924
B 0.443 0.946 0.964
B 0.592 0.873 0.210
B 0.687 0.568 0.622
B 0.901 0.347 0.423
B 0.033 0.958 0.450
Sb 0.374 0.214 0.253
Sb 0.909 0.212 0.751
F 0.002 0.007 0.686
F 0.998 0.197 0.207
F 0.082 0.461 0.918
F 0.075 0.250 0.913
F 0.057 0.650 0.044
F 0.411 0.273 0.043
F 0.293 0.004 0.418
F 0.128 0.775 0.795
F 0.541 0.008 0.200
F 0.096 0.856 0.583
F 0.811 0.061 0.450
F 0.590 0.844 0.932
F 0.455 0.357 0.835
F 0.528 0.536 0.058
F 0.185 0.426 0.180
F 0.605 0.607 0.719
F 0.867 0.825 0.187
F 0.298 0.207 0.700
F 0.964 0.469 0.414
F 0.167 0.257 0.415
F 0.464 0.547 0.562
F 0.801 0.280 0.544
F 0.587 0.048 0.951
F 0.494 0.787 0.313
F 0.470 0.891 0.690
F 0.393 0.880 0.102
F 0.161 0.995 0.909
F 0.972 0.884 0.386
F 0.696 0.358 0.336
F 0.856 0.648 0.544
F 0.896 0.425 0.681
F 0.346 0.600 0.216
Na has 6 or 7 F at 2.25–2.45 Å; B has 4 F at 1.35–1.57 Å; Sb has 3 or 4 F at 1.91–2.28 Å.

The relaxation of S4 on the coarser k-mesh, printed by the script:
step   energy/eV  volume/Å³  force/(eV/Å)  pressure/GPa  cycles
   1  -335.97156    551.306        0.6335         1.112      12
   2  -336.00801    540.351        0.6441         1.386      13
   3  -336.05658    531.584        0.2529        -0.257      13
   4  -336.05481    533.354        0.2281        -0.312      13
   5  -336.07063    536.891        0.1298         0.166      13
   6  -336.07694    534.452         0.064         0.047      11
   7  -336.07853    533.593        0.0429        -0.028      13
   8  -336.08036    534.942         0.069         -0.06      14
   9  -336.08086    533.803        0.0307         -0.02      13

VASP's OSZICAR for S4, on the final 5×3×2 k-mesh:
       N       E                     dE             d eps       ncg     rms          rms(c)
DAV:   1    -0.336271872794E+03   -0.33627E+03   -0.85996E+00 12032   0.221E+01    0.312E+00
DAV:   2    -0.336087935864E+03    0.18394E+00   -0.10240E+00 12056   0.107E+01    0.124E+00
DAV:   3    -0.336084776280E+03    0.31596E-02   -0.20173E-01 12384   0.292E+00    0.725E-01
DAV:   4    -0.336085453274E+03   -0.67699E-03   -0.23015E-02 12544   0.140E+00    0.362E-01
DAV:   5    -0.336083545271E+03    0.19080E-02   -0.62927E-03 11912   0.797E-01    0.940E-02
DAV:   6    -0.336083325737E+03    0.21953E-03   -0.24216E-03 12544   0.413E-01    0.463E-02
DAV:   7    -0.336083056135E+03    0.26960E-03   -0.23056E-04  9440   0.208E-01    0.267E-02
DAV:   8    -0.336082987440E+03    0.68695E-04   -0.33074E-04 11320   0.124E-01    0.338E-02
DAV:   9    -0.336083017166E+03   -0.29726E-04   -0.14397E-04  9152   0.862E-02    0.107E-02
DAV:  10    -0.336083031082E+03   -0.13915E-04   -0.26807E-05  6112   0.508E-02    0.487E-03
DAV:  11    -0.336083033191E+03   -0.21089E-05   -0.72665E-06  5040   0.462E-02
   1 F= -.33608303E+03 E0= -.33608303E+03  d E =-.449502E-33

S5, as DFT relaxed it:
P1; a 6.480, b 8.519, c 10.690, α 106.6, β 107.3, γ 91.7
Na 0.733 0.724 0.363
Na 0.474 0.273 0.365
B 0.598 0.779 0.037
B 0.338 0.269 0.023
B 0.188 0.736 0.647
B 0.869 0.132 0.556
B 0.962 0.397 0.210
B 0.221 0.850 0.285
B 0.311 0.235 0.635
B 0.584 0.652 0.605
Sb 0.038 0.640 0.921
Sb 0.736 0.129 0.878
F 0.302 0.011 0.315
F 0.813 0.466 0.271
F 0.895 0.120 0.686
F 0.089 0.624 0.691
F 0.743 0.001 0.452
F 0.336 0.631 0.573
F 0.373 0.309 0.552
F 0.649 0.814 0.630
F 0.810 0.280 0.541
F 0.321 0.862 0.750
F 0.022 0.829 0.298
F 0.035 0.492 0.145
F 0.383 0.432 0.040
F 0.389 0.701 0.938
F 0.752 0.673 0.997
F 0.111 0.214 0.955
F 0.179 0.781 0.123
F 0.437 0.171 0.923
F 0.643 0.931 0.026
F 0.409 0.226 0.140
F 0.266 0.338 0.742
F 0.667 0.598 0.718
F 0.451 0.120 0.668
F 0.611 0.552 0.486
F 0.097 0.122 0.540
F 0.042 0.780 0.546
F 0.367 0.757 0.340
F 0.125 0.345 0.297
F 0.834 0.239 0.097
F 0.600 0.782 0.165
F 0.744 0.351 0.873
F 0.999 0.853 0.899
Na has 6 or 7 F at 2.22–2.47 Å; B has 4 F at 1.34–1.60 Å; Sb has 3 or 4 F at 1.90–2.26 Å.

The relaxation of S5 on the coarser k-mesh, printed by the script:
step   energy/eV  volume/Å³  force/(eV/Å)  pressure/GPa  cycles
   1  -335.86259    551.228        0.7041         1.135      11
   2  -335.88625    540.273        0.7168         1.508      11
   3  -335.94342     535.34        0.2566        -0.111      13
   4  -335.94223    537.038        0.2664         -0.31      11
   5  -335.95529    538.128        0.1298         0.057      11
   6  -335.95719    537.028        0.1016         0.031      12
   7  -335.96323    536.385          0.08         -0.07      14
   8  -335.96283    536.408        0.0787          -0.1      13
   9  -335.96451    535.464        0.0353        -0.044      12

VASP's OSZICAR for S5, on the final 4×3×3 k-mesh:
       N       E                     dE             d eps       ncg     rms          rms(c)
DAV:   1    -0.336158928781E+03   -0.33616E+03   -0.86175E+00 14216   0.222E+01    0.314E+00
DAV:   2    -0.335967925763E+03    0.19100E+00   -0.96304E-01 14168   0.103E+01    0.125E+00
DAV:   3    -0.335965668143E+03    0.22576E-02   -0.22075E-01 14792   0.302E+00    0.729E-01
DAV:   4    -0.335966395431E+03   -0.72729E-03   -0.25947E-02 14832   0.153E+00    0.365E-01
DAV:   5    -0.335964865667E+03    0.15298E-02   -0.73003E-03 14232   0.842E-01    0.101E-01
DAV:   6    -0.335964628013E+03    0.23765E-03   -0.21548E-03 14896   0.405E-01    0.473E-02
DAV:   7    -0.335964429635E+03    0.19838E-03   -0.22848E-04 11240   0.200E-01    0.256E-02
DAV:   8    -0.335964371466E+03    0.58169E-04   -0.23464E-04 10504   0.120E-01    0.314E-02
DAV:   9    -0.335964400977E+03   -0.29511E-04   -0.19448E-04 11624   0.103E-01    0.108E-02
DAV:  10    -0.335964409960E+03   -0.89829E-05   -0.29385E-05  6992   0.578E-02
   1 F= -.33596441E+03 E0= -.33596441E+03  d E =-.903713E-32

S6, as DFT relaxed it:
P1; a 6.424, b 8.697, c 10.770, α 113.5, β 104.7, γ 92.8
Na 0.589 0.607 0.353
Na 0.907 0.091 0.350
B 0.431 0.256 0.017
B 0.691 0.723 0.013
B 0.439 0.886 0.639
B 0.704 0.392 0.577
B 0.356 0.940 0.264
B 0.020 0.413 0.247
B 0.282 0.403 0.641
B 0.994 0.897 0.578
Sb 0.874 0.261 0.880
Sb 0.141 0.774 0.901
F 0.928 0.256 0.226
F 0.386 0.782 0.256
F 0.851 0.529 0.689
F 0.578 0.026 0.658
F 0.618 0.421 0.462
F 0.214 0.899 0.548
F 0.224 0.306 0.701
F 0.950 0.754 0.594
F 0.785 0.244 0.549
F 0.409 0.892 0.760
F 0.241 0.438 0.279
F 0.249 0.025 0.359
F 0.638 0.551 0.954
F 0.549 0.226 0.914
F 0.232 0.305 0.957
F 0.799 0.774 0.930
F 0.942 0.413 0.093
F 0.490 0.797 0.999
F 0.383 0.109 0.029
F 0.810 0.797 0.152
F 0.520 0.369 0.640
F 0.023 0.042 0.702
F 0.310 0.576 0.724
F 0.852 0.901 0.461
F 0.166 0.357 0.504
F 0.487 0.737 0.554
F 0.938 0.545 0.327
F 0.539 0.036 0.275
F 0.190 0.910 0.119
F 0.545 0.389 0.141
F 0.120 0.583 0.944
F 0.904 0.075 0.929
Na has 7 F at 2.25–2.63 Å; B has 4 F at 1.34–1.61 Å; Sb has 3 or 4 F at 1.90–2.24 Å.

The relaxation of S6 on the coarser k-mesh, printed by the script:
step   energy/eV  volume/Å³  force/(eV/Å)  pressure/GPa  cycles
   1  -335.86346    546.602         0.726         1.131      11
   2  -335.89334    535.739        0.7427         1.471      11
   3  -335.94644    524.665        0.1991        -0.136      12
   4  -335.95087    527.299        0.2045         -0.36      12
   5  -335.96761    531.129        0.1001         0.007      11
   6  -335.97546    529.322        0.0954         0.029      13
   7  -335.98075     527.02        0.0441        -0.032      12
   8  -335.98167    527.662        0.0625        -0.106      14
   9  -335.98377    528.614        0.0399        -0.248      17
  10  -335.97582    523.365        0.1211         0.136      10
  11  -335.98473    525.971        0.0253        -0.087      12

VASP's OSZICAR for S6, on the final 4×3×3 k-mesh:
       N       E                     dE             d eps       ncg     rms          rms(c)
DAV:   1    -0.336147029744E+03   -0.33615E+03   -0.84900E+00 14248   0.217E+01    0.291E+00
DAV:   2    -0.335990038278E+03    0.15699E+00   -0.81775E-01 14336   0.888E+00    0.123E+00
DAV:   3    -0.335986405648E+03    0.36326E-02   -0.18841E-01 14680   0.272E+00    0.700E-01
DAV:   4    -0.335986842601E+03   -0.43695E-03   -0.20877E-02 14832   0.133E+00    0.358E-01
DAV:   5    -0.335985861970E+03    0.98063E-03   -0.54108E-03 14144   0.658E-01    0.909E-02
DAV:   6    -0.335985632374E+03    0.22960E-03   -0.16653E-03 14896   0.340E-01    0.397E-02
DAV:   7    -0.335985483120E+03    0.14925E-03   -0.16368E-04 10592   0.169E-01    0.249E-02
DAV:   8    -0.335985449268E+03    0.33852E-04   -0.22356E-04 11768   0.994E-02    0.263E-02
DAV:   9    -0.335985466276E+03   -0.17009E-04   -0.88671E-05  9408   0.804E-02    0.795E-03
DAV:  10    -0.335985469442E+03   -0.31657E-05   -0.18582E-05  6880   0.522E-02
   1 F= -.33598547E+03 E0= -.33598547E+03  d E =-.743050E-17

S7, as DFT relaxed it:
P1; a 4.765, b 6.552, c 9.485, α 98.8, β 90.9, γ 110.7
Na 0.667 0.000 0.340
B 0.301 0.221 0.581
B 0.004 0.575 0.292
B 0.182 0.076 0.094
B 0.999 0.363 0.960
Sb 0.371 0.793 0.717
F 0.869 0.181 0.858
F 0.383 0.128 0.210
F 0.240 0.699 0.234
F 0.943 0.707 0.694
F 0.384 0.793 0.512
F 0.041 0.073 0.506
F 0.209 0.303 0.060
F 0.889 0.975 0.125
F 0.257 0.968 0.974
F 0.198 0.540 0.909
F 0.000 0.386 0.325
F 0.548 0.260 0.504
F 0.353 0.134 0.707
F 0.784 0.646 0.325
F 0.255 0.423 0.632
F 0.805 0.418 0.048
Na has 8 F at 2.23–2.56 Å; B has 3 or 4 F at 1.31–1.55 Å; Sb has 4 F at 1.92–2.30 Å.

The relaxation of S7 on the coarser k-mesh, printed by the script:
step   energy/eV  volume/Å³  force/(eV/Å)  pressure/GPa  cycles
   1  -167.91615    282.962        0.7092         0.942      11
   2  -167.93138    277.338        0.7201         1.358       9
   3  -167.95706    272.406        0.2113        -0.292      11
   4  -167.96094     272.85        0.1657        -0.241      12
   5  -167.96496    274.053        0.0759         0.177      11
   6  -167.96758    273.476        0.0458         0.035      11
   7  -167.96769    272.805        0.0583        -0.048      10
   8  -167.96851    272.877        0.0219         0.007      11

VASP's OSZICAR for S7, on the final 5×4×3 k-mesh:
       N       E                     dE             d eps       ncg     rms          rms(c)
DAV:   1    -0.168004794433E+03   -0.16800E+03   -0.40664E+00 10408   0.204E+01    0.157E+00
DAV:   2    -0.167970002424E+03    0.34792E-01   -0.29896E-01 10880   0.565E+00    0.881E-01
DAV:   3    -0.167968762288E+03    0.12401E-02   -0.79059E-02 11280   0.213E+00    0.400E-01
DAV:   4    -0.167968918220E+03   -0.15593E-03   -0.82905E-03 12336   0.103E+00    0.177E-01
DAV:   5    -0.167968588538E+03    0.32968E-03   -0.12466E-03 11276   0.330E-01    0.373E-02
DAV:   6    -0.167968524059E+03    0.64479E-04   -0.31846E-04 11812   0.189E-01    0.226E-02
DAV:   7    -0.167968468185E+03    0.55875E-04   -0.60042E-05  9240   0.108E-01    0.983E-03
DAV:   8    -0.167968438439E+03    0.29746E-04   -0.11911E-05  6088   0.108E-01    0.813E-03
DAV:   9    -0.167968448184E+03   -0.97459E-05   -0.95596E-05 10404   0.643E-02    0.569E-03
DAV:  10    -0.167968450842E+03   -0.26579E-05   -0.56207E-06  4988   0.301E-02
   1 F= -.16796845E+03 E0= -.16796845E+03  d E =-.751727E-38

S10, as DFT relaxed it:
P1; a 6.417, b 8.726, c 10.858, α 113.1, β 104.0, γ 92.4
Na 0.223 0.416 0.659
Na 0.593 0.904 0.651
B 0.426 0.787 0.993
B 0.696 0.270 0.968
B 0.853 0.126 0.363
B 0.128 0.613 0.426
B 0.139 0.051 0.742
B 0.774 0.579 0.753
B 0.673 0.593 0.348
B 0.443 0.112 0.424
Sb 0.984 0.747 0.110
Sb 0.223 0.239 0.098
F 0.733 0.735 0.761
F 0.198 0.208 0.752
F 0.130 0.496 0.296
F 0.838 0.954 0.283
F 0.250 0.585 0.535
F 0.548 0.063 0.523
F 0.581 0.698 0.443
F 0.365 0.261 0.473
F 0.157 0.773 0.438
F 0.612 0.150 0.354
F 0.886 0.501 0.660
F 0.941 0.970 0.653
F 0.733 0.438 0.000
F 0.451 0.958 0.040
F 0.937 0.610 0.896
F 0.869 0.229 0.059
F 0.009 0.936 0.064
F 0.504 0.233 0.002
F 0.316 0.700 0.856
F 0.683 0.169 0.833
F 0.713 0.651 0.256
F 0.290 0.986 0.314
F 0.560 0.429 0.283
F 0.958 0.173 0.499
F 0.891 0.577 0.434
F 0.920 0.222 0.304
F 0.596 0.478 0.742
F 0.298 0.952 0.731
F 0.103 0.080 0.889
F 0.642 0.736 0.015
F 0.190 0.421 0.044
F 0.327 0.736 0.079
Na has 6 or 7 F at 2.25–2.48 Å; B has 4 F at 1.34–1.59 Å; Sb has 3 F at 1.90–2.20 Å.

The relaxation of S10 on the coarser k-mesh, printed by the script:
step   energy/eV  volume/Å³  force/(eV/Å)  pressure/GPa  cycles
   1   -335.8216    551.868        0.7406         1.134      11
   2  -335.84934    540.903        0.7613         1.511      11
   3  -335.90352    532.556        0.1581        -0.149      13
   4  -335.90592     534.66        0.1787        -0.261      11
   5  -335.92473    536.687        0.0475         0.038      12
   6  -335.92377    535.314        0.0972        -0.029      12
   7  -335.92955    534.581        0.0504        -0.072      16
   8   -335.9255    532.952        0.0969        -0.057      11
   9  -335.93132    534.448        0.0331         0.203      15
  10   -335.8786    540.592        0.3035        -0.617      13
  11   -335.9299    535.934        0.0331        -0.077      11

VASP's OSZICAR for S10, on the final 4×3×3 k-mesh:
       N       E                     dE             d eps       ncg     rms          rms(c)
DAV:   1    -0.336112780563E+03   -0.33611E+03   -0.86530E+00 14184   0.218E+01    0.308E+00
DAV:   2    -0.335934287117E+03    0.17849E+00   -0.95428E-01 14256   0.988E+00    0.125E+00
DAV:   3    -0.335930880339E+03    0.34068E-02   -0.20925E-01 14832   0.287E+00    0.723E-01
DAV:   4    -0.335931443141E+03   -0.56280E-03   -0.23719E-02 14808   0.143E+00    0.364E-01
DAV:   5    -0.335930032347E+03    0.14108E-02   -0.65196E-03 14184   0.763E-01    0.941E-02
DAV:   6    -0.335929796619E+03    0.23573E-03   -0.21101E-03 14896   0.378E-01    0.454E-02
DAV:   7    -0.335929578199E+03    0.21842E-03   -0.21675E-04 11312   0.195E-01    0.254E-02
DAV:   8    -0.335929521720E+03    0.56480E-04   -0.25574E-04 11544   0.117E-01    0.317E-02
DAV:   9    -0.335929542367E+03   -0.20647E-04   -0.15662E-04 10840   0.954E-02    0.933E-03
DAV:  10    -0.335929548090E+03   -0.57238E-05   -0.30455E-05  7496   0.566E-02
   1 F= -.33592955E+03 E0= -.33592955E+03  d E =-.588870E-11

S11, as DFT relaxed it:
P1; a 6.452, b 9.167, c 10.232, α 112.0, β 94.6, γ 104.9
Na 0.722 0.811 0.560
Na 0.574 0.229 0.506
B 0.809 0.472 0.333
B 0.153 0.366 0.632
B 0.239 0.503 0.296
B 0.737 0.613 0.800
B 0.686 0.929 0.280
B 0.303 0.955 0.655
B 0.110 0.958 0.227
B 0.862 0.185 0.881
Sb 0.239 0.627 0.948
Sb 0.381 0.174 0.026
F 0.293 0.357 0.253
F 0.220 0.322 0.739
F 0.818 0.624 0.340
F 0.140 0.544 0.723
F 0.733 0.348 0.195
F 0.947 0.273 0.555
F 0.398 0.632 0.397
F 0.801 0.713 0.730
F 0.045 0.473 0.373
F 0.686 0.449 0.717
F 0.914 0.658 0.922
F 0.158 0.528 0.182
F 0.303 0.387 0.550
F 0.706 0.433 0.432
F 0.322 0.844 0.950
F 0.560 0.649 0.867
F 0.931 0.935 0.312
F 0.101 0.876 0.568
F 0.686 0.065 0.256
F 0.415 0.852 0.667
F 0.588 0.781 0.164
F 0.251 0.039 0.805
F 0.161 0.811 0.182
F 0.882 0.342 0.896
F 0.281 0.086 0.324
F 0.852 0.076 0.745
F 0.035 0.188 0.981
F 0.027 0.988 0.117
F 0.426 0.083 0.628
F 0.623 0.935 0.406
F 0.450 0.370 0.992
F 0.663 0.122 0.928
Na has 7 F at 2.24–2.61 Å; B has 4 F at 1.35–1.57 Å; Sb has 3 or 4 F at 1.90–2.28 Å.

The relaxation of S11 on the coarser k-mesh, printed by the script:
step   energy/eV  volume/Å³  force/(eV/Å)  pressure/GPa  cycles
   1  -335.86527    551.009        0.6995         1.148      11
   2  -335.89409    540.058        0.7179         1.569       9
   3  -335.94759    533.279        0.2366        -0.378      12
   4  -335.94454    532.933        0.2184        -0.325      13
   5   -335.9656    535.192        0.1152         0.236      13
   6  -335.97099    532.237        0.0689         0.079      12
   7  -335.97326    532.471        0.0786        -0.029      13
   8    -335.974    533.352        0.0443         0.236      14
   9  -335.97385    535.942        0.0426         0.012      13
  10  -335.97499     534.41        0.0462        -0.056      13
  11   -335.9746    531.296        0.0704         -0.02      12
  12  -335.97534    531.518         0.029         0.004      11

VASP's OSZICAR for S11, on the final 4×3×3 k-mesh:
       N       E                     dE             d eps       ncg     rms          rms(c)
DAV:   1    -0.336155964797E+03   -0.33616E+03   -0.86232E+00 14192   0.218E+01    0.302E+00
DAV:   2    -0.335980154457E+03    0.17581E+00   -0.86466E-01 14424   0.948E+00    0.123E+00
DAV:   3    -0.335977475026E+03    0.26794E-02   -0.19803E-01 14648   0.276E+00    0.717E-01
DAV:   4    -0.335978193504E+03   -0.71848E-03   -0.22272E-02 14840   0.139E+00    0.363E-01
DAV:   5    -0.335977124790E+03    0.10687E-02   -0.57527E-03 14128   0.697E-01    0.909E-02
DAV:   6    -0.335976918575E+03    0.20621E-03   -0.16492E-03 14880   0.343E-01    0.402E-02
DAV:   7    -0.335976790728E+03    0.12785E-03   -0.16885E-04 11016   0.142E-01    0.241E-02
DAV:   8    -0.335976750122E+03    0.40606E-04   -0.18475E-04 11048   0.928E-02    0.218E-02
DAV:   9    -0.335976769568E+03   -0.19446E-04   -0.56224E-05  8280   0.687E-02    0.637E-03
DAV:  10    -0.335976776535E+03   -0.69670E-05   -0.15118E-05  6592   0.579E-02
   1 F= -.33597678E+03 E0= -.33597678E+03  d E =-.156820E-20

S23, as DFT relaxed it:
P1; a 6.493, b 6.703, c 6.733, α 73.0, β 86.7, γ 66.5
Na 0.933 0.195 0.979
B 0.373 0.936 0.700
B 0.403 0.285 0.091
B 0.827 0.806 0.808
B 0.789 0.439 0.404
Sb 0.250 0.580 0.447
F 0.546 0.366 0.971
F 0.888 0.593 0.410
F 0.760 0.326 0.603
F 0.219 0.148 0.599
F 0.336 0.857 0.900
F 0.255 0.261 0.973
F 0.246 0.484 0.178
F 0.595 0.973 0.692
F 0.980 0.823 0.658
F 0.416 0.779 0.590
F 0.901 0.303 0.285
F 0.820 0.598 0.871
F 0.844 0.893 0.962
F 0.506 0.108 0.261
F 0.118 0.877 0.264
F 0.561 0.584 0.302
Na has 7 F at 2.29–2.59 Å; B has 4 F at 1.34–1.57 Å; Sb has 3 F at 1.88–2.20 Å.

The relaxation of S23 on the coarser k-mesh, printed by the script:
step   energy/eV  volume/Å³  force/(eV/Å)  pressure/GPa  cycles
   1  -167.99949    265.247        0.8213         1.131      10
   2  -168.01696    259.976        0.8327         1.571      11
   3  -168.04515    255.241        0.1826        -0.337      12
   4  -168.05029    256.706         0.171        -0.215      12
   5  -168.05757    257.342        0.0747         0.158      11
   6   -168.0589    256.986         0.063        -0.077      10
   7  -168.06091    256.386        0.0393        -0.029      10

VASP's OSZICAR for S23, on the final 4×4×4 k-mesh:
       N       E                     dE             d eps       ncg     rms          rms(c)
DAV:   1    -0.168085307170E+03   -0.16809E+03   -0.40877E+00 11968   0.209E+01    0.154E+00
DAV:   2    -0.168062152327E+03    0.23155E-01   -0.28015E-01 12624   0.579E+00    0.910E-01
DAV:   3    -0.168061469261E+03    0.68307E-03   -0.80618E-02 13184   0.214E+00    0.406E-01
DAV:   4    -0.168060979051E+03    0.49021E-03   -0.80484E-03 13960   0.107E+00    0.213E-01
DAV:   5    -0.168060891759E+03    0.87292E-04   -0.13759E-03 12932   0.341E-01    0.475E-02
DAV:   6    -0.168060850665E+03    0.41094E-04   -0.15783E-04 14104   0.189E-01    0.195E-02
DAV:   7    -0.168060844634E+03    0.60309E-05   -0.31102E-05  8516   0.594E-02
   1 F= -.16806084E+03 E0= -.16806084E+03  d E =-.928107E-22

S49, as DFT relaxed it:
P1; a 6.739, b 6.757, c 12.374, α 81.6, β 81.1, γ 71.9
Na 0.818 0.655 0.538
Na 0.851 0.153 0.074
B 0.558 0.134 0.794
B 0.898 0.412 0.809
B 0.619 0.222 0.571
B 0.247 0.833 0.610
B 0.503 0.639 0.314
B 0.928 0.997 0.306
B 0.663 0.721 0.096
B 0.255 0.341 0.106
Sb 0.276 0.706 0.883
Sb 0.284 0.205 0.372
F 0.785 0.556 0.740
F 0.233 0.034 0.549
F 0.453 0.711 0.604
F 0.448 0.266 0.869
F 0.768 0.102 0.781
F 0.805 0.372 0.908
F 0.023 0.630 0.878
F 0.484 0.263 0.680
F 0.478 0.314 0.494
F 0.500 0.957 0.798
F 0.115 0.740 0.578
F 0.693 0.010 0.569
F 0.769 0.320 0.566
F 0.085 0.297 0.773
F 0.106 0.953 0.944
F 0.176 0.880 0.723
F 0.746 0.136 0.270
F 0.247 0.551 0.062
F 0.459 0.222 0.114
F 0.370 0.773 0.385
F 0.697 0.548 0.344
F 0.891 0.830 0.372
F 0.004 0.115 0.378
F 0.520 0.782 0.208
F 0.528 0.797 0.018
F 0.409 0.497 0.287
F 0.148 0.263 0.047
F 0.739 0.509 0.111
F 0.809 0.824 0.091
F 0.082 0.948 0.219
F 0.090 0.430 0.440
F 0.144 0.358 0.218
Na has 7 or 8 F at 2.28–2.52 Å; B has 3 or 4 F at 1.30–1.60 Å; Sb has 3 F at 1.88–2.23 Å.

The relaxation of S49 on the coarser k-mesh, printed by the script:
step   energy/eV  volume/Å³  force/(eV/Å)  pressure/GPa  cycles
   1  -335.90652    544.494        0.8132         1.037      10
   2  -335.93894    533.674        0.8199         1.448      11
   3  -336.00986    527.286        0.1255        -0.107      11
   4  -336.01136    527.041        0.0919        -0.099      14
   5  -336.01933    527.835        0.0484         -0.17      13
   6  -336.01413    523.468         0.079         0.125      10
   7  -336.02086    525.469        0.0526         0.101      15
   8  -336.01736    526.205        0.0557        -0.039      12
   9  -336.02117     526.39         0.023        -0.045      11

VASP's OSZICAR for S49, on the final 4×4×2 k-mesh:
       N       E                     dE             d eps       ncg     rms          rms(c)
DAV:   1    -0.336210936450E+03   -0.33621E+03   -0.84990E+00 14832   0.225E+01    0.305E+00
DAV:   2    -0.336022606798E+03    0.18833E+00   -0.71608E-01 15224   0.890E+00    0.119E+00
DAV:   3    -0.336023816123E+03   -0.12093E-02   -0.18286E-01 15520   0.264E+00    0.702E-01
DAV:   4    -0.336025189857E+03   -0.13737E-02   -0.14571E-02 15440   0.116E+00    0.379E-01
DAV:   5    -0.336025306138E+03   -0.11628E-03   -0.46196E-03 15024   0.622E-01    0.106E-01
DAV:   6    -0.336025087333E+03    0.21880E-03   -0.95193E-04 15616   0.312E-01    0.366E-02
DAV:   7    -0.336025041107E+03    0.46226E-04   -0.90293E-05 10504   0.638E-02    0.204E-02
DAV:   8    -0.336025016018E+03    0.25089E-04   -0.10923E-05  6536   0.679E-02    0.652E-03
DAV:   9    -0.336025014298E+03    0.17200E-05   -0.23142E-05  7096   0.550E-02
   1 F= -.33602501E+03 E0= -.33602501E+03  d E =-.792036E-27

S135, as DFT relaxed it:
P21; a 7.492, b 6.930, c 10.891, α 90.0, β 90.8, γ 90.0
Na 2a 0.220 0.445 0.270
B 2a 0.556 0.443 0.075
B 2a 0.066 0.605 0.557
B 2a 0.069 0.207 0.917
B 2a 0.612 0.412 0.438
Sb 2a 0.496 0.936 0.248
F 2a 0.331 0.142 0.273
F 2a 0.707 0.267 0.751
F 2a 0.339 0.729 0.605
F 2a 0.633 0.612 0.124
F 2a 0.498 0.500 0.355
F 2a 0.631 0.280 0.125
F 2a 0.897 0.873 0.134
F 2a 0.017 0.246 0.385
F 2a 0.373 0.448 0.084
F 2a 0.897 0.943 0.386
F 2a 0.758 0.522 0.467
F 2a 0.990 0.561 0.151
F 2a 0.491 0.879 0.450
F 2a 0.078 0.186 0.037
F 2a 0.897 0.123 0.561
F 2a 0.604 0.448 0.944
Na has 7 F at 2.25–2.41 Å; B has 3 or 4 F at 1.31–1.47 Å; Sb has 4 F at 1.91–2.24 Å.

The relaxation of S135 on the coarser k-mesh, printed by the script:
step   energy/eV  volume/Å³  force/(eV/Å)  pressure/GPa  cycles
   1  -335.71774    585.329         0.791         0.803      10
   2  -335.74608    573.699        0.7949         1.158      10
   3  -335.80467    566.813        0.1286         0.035      10
   4  -335.80027    565.891        0.1497        -0.184      10
   5  -335.80921    565.441        0.0305        -0.002      11

VASP's OSZICAR for S135, on the final 4×3×2 k-mesh:
       N       E                     dE             d eps       ncg     rms          rms(c)
DAV:   1    -0.335983615325E+03   -0.33598E+03   -0.83137E+00  8832   0.234E+01    0.299E+00
DAV:   2    -0.335800277754E+03    0.18334E+00   -0.70553E-01  9088   0.879E+00    0.117E+00
DAV:   3    -0.335801744109E+03   -0.14664E-02   -0.18000E-01  9192   0.279E+00    0.712E-01
DAV:   4    -0.335802945462E+03   -0.12014E-02   -0.13370E-02  9272   0.106E+00    0.424E-01
DAV:   5    -0.335803565316E+03   -0.61985E-03   -0.45237E-03  8944   0.636E-01    0.130E-01
DAV:   6    -0.335803230923E+03    0.33439E-03   -0.13704E-03  9360   0.396E-01    0.381E-02
DAV:   7    -0.335803227955E+03    0.29682E-05   -0.17404E-04  8192   0.777E-02    0.268E-02
DAV:   8    -0.335803204723E+03    0.23232E-04   -0.18665E-05  4120   0.603E-02    0.126E-02
DAV:   9    -0.335803199892E+03    0.48314E-05   -0.34390E-05  4568   0.647E-02
   1 F= -.33580320E+03 E0= -.33580320E+03  d E =-.325500E-30
